# Phonons of S10 in DFT: In3Ag3N4O16

Calculated with VASP (r²SCAN+rVV10) and phonopy.

## The displacements

| Run | Atom | Displacement (Å) | Energy above the undisplaced cell (meV) | Restoring force over displacement (eV/Å²) | Electronic steps |
| --- | --- | --- | --- | --- | --- |
| 1 | N 1 | −0.0200 −0.0000 0.0001 | 8.13 | 40.160 | 12 |
| 2 | N 1 | 0.0031 0.0017 −0.0197 | 11.96 | 60.096 | 11 |
| 3 | N 1 | 0.0094 −0.0177 −0.0000 | 13.48 | 67.948 | 11 |
| 4 | N 4 | −0.0200 −0.0000 0.0001 | 8.07 | 40.010 | 12 |
| 5 | N 4 | 0.0031 0.0017 −0.0197 | 14.35 | 71.481 | 12 |
| 6 | N 4 | 0.0094 −0.0177 −0.0000 | 9.97 | 50.024 | 12 |
| 7 | N 7 | −0.0200 −0.0000 0.0001 | 6.94 | 34.982 | 12 |
| 8 | N 7 | 0.0031 0.0017 −0.0197 | 13.11 | 65.357 | 12 |
| 9 | N 7 | 0.0094 −0.0177 −0.0000 | 11.81 | 58.389 | 12 |
| 10 | N 10 | −0.0200 −0.0000 0.0001 | 7.48 | 36.549 | 12 |
| 11 | N 10 | 0.0031 0.0017 −0.0197 | 14.16 | 70.687 | 12 |
| 12 | N 10 | 0.0094 −0.0177 −0.0000 | 10.95 | 55.324 | 12 |
| 13 | O 13 | −0.0200 −0.0000 0.0001 | 3.08 | 16.826 | 12 |
| 14 | O 13 | 0.0031 0.0017 −0.0197 | 9.37 | 44.821 | 12 |
| 15 | O 13 | 0.0094 −0.0177 −0.0000 | 3.41 | 15.521 | 12 |
| 16 | O 16 | −0.0200 −0.0000 0.0001 | 2.20 | 11.216 | 11 |
| 17 | O 16 | 0.0031 0.0017 −0.0197 | 0.76 | 3.634 | 11 |
| 18 | O 16 | 0.0094 −0.0177 −0.0000 | 4.03 | 20.373 | 12 |
| 19 | O 19 | −0.0200 −0.0000 0.0001 | 3.39 | 16.446 | 12 |
| 20 | O 19 | 0.0031 0.0017 −0.0197 | 8.27 | 44.025 | 12 |
| 21 | O 19 | 0.0094 −0.0177 −0.0000 | 2.27 | 12.090 | 12 |
| 22 | O 22 | −0.0200 −0.0000 0.0001 | 2.13 | 10.754 | 12 |
| 23 | O 22 | 0.0031 0.0017 −0.0197 | 0.64 | 3.270 | 11 |
| 24 | O 22 | 0.0094 −0.0177 −0.0000 | 4.25 | 20.517 | 12 |
| 25 | O 25 | −0.0200 −0.0000 0.0001 | 1.97 | 9.893 | 12 |
| 26 | O 25 | 0.0031 0.0017 −0.0197 | 2.35 | 11.740 | 11 |
| 27 | O 25 | 0.0094 −0.0177 −0.0000 | 10.19 | 51.443 | 12 |
| 28 | O 28 | −0.0200 −0.0000 0.0001 | 1.06 | 9.132 | 12 |
| 29 | O 28 | 0.0031 0.0017 −0.0197 | 4.07 | 20.299 | 12 |
| 30 | O 28 | 0.0094 −0.0177 −0.0000 | 6.02 | 28.306 | 12 |
| 31 | O 31 | −0.0200 −0.0000 0.0001 | 1.30 | 6.859 | 12 |
| 32 | O 31 | 0.0031 0.0017 −0.0197 | 3.53 | 16.816 | 11 |
| 33 | O 31 | 0.0094 −0.0177 −0.0000 | 5.76 | 30.336 | 12 |
| 34 | O 34 | −0.0200 −0.0000 0.0001 | 3.23 | 15.151 | 11 |
| 35 | O 34 | 0.0031 0.0017 −0.0197 | 4.61 | 25.819 | 12 |
| 36 | O 34 | 0.0094 −0.0177 −0.0000 | 4.32 | 21.265 | 12 |
| 37 | O 37 | −0.0200 −0.0000 0.0001 | 1.19 | 6.808 | 12 |
| 38 | O 37 | 0.0031 0.0017 −0.0197 | 3.73 | 18.387 | 12 |
| 39 | O 37 | 0.0094 −0.0177 −0.0000 | 6.63 | 33.484 | 12 |
| 40 | O 40 | −0.0200 −0.0000 0.0001 | 2.69 | 13.389 | 11 |
| 41 | O 40 | 0.0031 0.0017 −0.0197 | 9.48 | 47.775 | 12 |
| 42 | O 40 | 0.0094 −0.0177 −0.0000 | 2.59 | 12.756 | 12 |
| 43 | O 43 | −0.0200 −0.0000 0.0001 | 3.59 | 17.384 | 12 |
| 44 | O 43 | 0.0031 0.0017 −0.0197 | 2.03 | 10.368 | 12 |
| 45 | O 43 | 0.0094 −0.0177 −0.0000 | 2.07 | 10.914 | 12 |
| 46 | O 46 | −0.0200 −0.0000 0.0001 | 4.14 | 21.304 | 12 |
| 47 | O 46 | 0.0031 0.0017 −0.0197 | 6.47 | 32.374 | 12 |
| 48 | O 46 | 0.0094 −0.0177 −0.0000 | 5.24 | 26.363 | 12 |
| 49 | O 49 | −0.0200 −0.0000 0.0001 | 2.20 | 9.184 | 12 |
| 50 | O 49 | 0.0031 0.0017 −0.0197 | 5.31 | 25.139 | 12 |
| 51 | O 49 | 0.0094 −0.0177 −0.0000 | 5.75 | 30.116 | 12 |
| 52 | O 52 | −0.0200 −0.0000 0.0001 | 3.86 | 19.509 | 12 |
| 53 | O 52 | 0.0031 0.0017 −0.0197 | 2.13 | 9.834 | 12 |
| 54 | O 52 | 0.0094 −0.0177 −0.0000 | 2.62 | 12.710 | 12 |
| 55 | O 55 | −0.0200 −0.0000 0.0001 | 2.08 | 9.132 | 12 |
| 56 | O 55 | 0.0031 0.0017 −0.0197 | 5.37 | 27.383 | 12 |
| 57 | O 55 | 0.0094 −0.0177 −0.0000 | 5.32 | 27.757 | 11 |
| 58 | O 58 | −0.0200 −0.0000 0.0001 | 2.48 | 12.105 | 12 |
| 59 | O 58 | 0.0031 0.0017 −0.0197 | 7.20 | 36.929 | 12 |
| 60 | O 58 | 0.0094 −0.0177 −0.0000 | 3.08 | 14.912 | 12 |
| 61 | Ag 61 | −0.0200 −0.0000 0.0001 | 0.17 | 1.276 | 12 |
| 62 | Ag 61 | 0.0031 0.0017 −0.0197 | 0.54 | 3.418 | 12 |
| 63 | Ag 61 | 0.0094 −0.0177 −0.0000 | 0.79 | 3.310 | 12 |
| 64 | Ag 64 | −0.0200 −0.0000 0.0001 | 0.27 | 1.476 | 11 |
| 65 | Ag 64 | 0.0031 0.0017 −0.0197 | 1.33 | 5.443 | 11 |
| 66 | Ag 64 | 0.0094 −0.0177 −0.0000 | 0.69 | 2.904 | 12 |
| 67 | Ag 67 | −0.0200 −0.0000 0.0001 | 0.49 | 1.711 | 12 |
| 68 | Ag 67 | 0.0031 0.0017 −0.0197 | 0.62 | 2.459 | 12 |
| 69 | Ag 67 | 0.0094 −0.0177 −0.0000 | 1.10 | 5.563 | 12 |
| 70 | In 70 | −0.0200 −0.0000 0.0001 | 4.04 | 20.271 | 12 |
| 71 | In 70 | 0.0031 0.0017 −0.0197 | 0.95 | 5.214 | 12 |
| 72 | In 70 | 0.0094 −0.0177 −0.0000 | 4.61 | 23.516 | 12 |
| 73 | In 73 | −0.0200 −0.0000 0.0001 | 3.87 | 18.940 | 12 |
| 74 | In 73 | 0.0031 0.0017 −0.0197 | 1.42 | 6.434 | 12 |
| 75 | In 73 | 0.0094 −0.0177 −0.0000 | 4.97 | 24.270 | 11 |
| 76 | In 76 | −0.0200 −0.0000 0.0001 | 4.39 | 21.687 | 11 |
| 77 | In 76 | 0.0031 0.0017 −0.0197 | 1.84 | 9.434 | 12 |
| 78 | In 76 | 0.0094 −0.0177 −0.0000 | 3.05 | 15.204 | 12 |
| 79 | N 1 | 0.0200 0.0000 −0.0001 | 8.15 | 41.225 | 12 |
| 80 | N 1 | −0.0031 −0.0017 0.0197 | 12.17 | 60.600 | 12 |
| 81 | N 1 | −0.0094 0.0177 0.0000 | 14.55 | 72.349 | 12 |
| 82 | N 4 | 0.0200 0.0000 −0.0001 | 7.97 | 40.188 | 11 |
| 83 | N 4 | −0.0031 −0.0017 0.0197 | 13.36 | 67.176 | 12 |
| 84 | N 4 | −0.0094 0.0177 0.0000 | 10.51 | 52.402 | 12 |
| 85 | N 7 | 0.0200 0.0000 −0.0001 | 6.96 | 34.464 | 12 |
| 86 | N 7 | −0.0031 −0.0017 0.0197 | 13.72 | 68.875 | 12 |
| 87 | N 7 | −0.0094 0.0177 0.0000 | 11.60 | 58.716 | 12 |
| 88 | N 10 | 0.0200 0.0000 −0.0001 | 7.27 | 37.169 | 12 |
| 89 | N 10 | −0.0031 −0.0017 0.0197 | 13.20 | 66.224 | 12 |
| 90 | N 10 | −0.0094 0.0177 0.0000 | 11.27 | 55.799 | 12 |
| 91 | O 13 | 0.0200 0.0000 −0.0001 | 3.60 | 16.560 | 12 |
| 92 | O 13 | −0.0031 −0.0017 0.0197 | 9.86 | 51.463 | 12 |
| 93 | O 13 | −0.0094 0.0177 0.0000 | 2.81 | 15.575 | 11 |
| 94 | O 16 | 0.0200 0.0000 −0.0001 | 2.29 | 11.232 | 11 |
| 95 | O 16 | −0.0031 −0.0017 0.0197 | 0.68 | 3.617 | 12 |
| 96 | O 16 | −0.0094 0.0177 0.0000 | 4.15 | 20.590 | 12 |
| 97 | O 19 | 0.0200 0.0000 −0.0001 | 3.13 | 16.161 | 12 |
| 98 | O 19 | −0.0031 −0.0017 0.0197 | 10.57 | 50.371 | 12 |
| 99 | O 19 | −0.0094 0.0177 0.0000 | 2.56 | 12.055 | 12 |
| 100 | O 22 | 0.0200 0.0000 −0.0001 | 2.18 | 10.809 | 12 |
| 101 | O 22 | −0.0031 −0.0017 0.0197 | 0.66 | 3.243 | 12 |
| 102 | O 22 | −0.0094 0.0177 0.0000 | 3.87 | 20.155 | 11 |
| 103 | O 25 | 0.0200 0.0000 −0.0001 | 1.96 | 9.742 | 12 |
| 104 | O 25 | −0.0031 −0.0017 0.0197 | 2.36 | 11.817 | 12 |
| 105 | O 25 | −0.0094 0.0177 0.0000 | 8.94 | 44.374 | 12 |
| 106 | O 28 | 0.0200 0.0000 −0.0001 | 2.55 | 8.911 | 12 |
| 107 | O 28 | −0.0031 −0.0017 0.0197 | 4.07 | 20.439 | 12 |
| 108 | O 28 | −0.0094 0.0177 0.0000 | 5.76 | 30.602 | 12 |
| 109 | O 31 | 0.0200 0.0000 −0.0001 | 1.44 | 6.831 | 12 |
| 110 | O 31 | −0.0031 −0.0017 0.0197 | 3.15 | 16.558 | 12 |
| 111 | O 31 | −0.0094 0.0177 0.0000 | 5.77 | 27.341 | 12 |
| 112 | O 34 | 0.0200 0.0000 −0.0001 | 2.85 | 15.248 | 12 |
| 113 | O 34 | −0.0031 −0.0017 0.0197 | 5.43 | 24.337 | 12 |
| 114 | O 34 | −0.0094 0.0177 0.0000 | 4.22 | 21.425 | 11 |
| 115 | O 37 | 0.0200 0.0000 −0.0001 | 1.58 | 7.009 | 12 |
| 116 | O 37 | −0.0031 −0.0017 0.0197 | 3.57 | 18.150 | 12 |
| 117 | O 37 | −0.0094 0.0177 0.0000 | 6.14 | 30.436 | 12 |
| 118 | O 40 | 0.0200 0.0000 −0.0001 | 2.68 | 13.488 | 12 |
| 119 | O 40 | −0.0031 −0.0017 0.0197 | 8.43 | 41.900 | 12 |
| 120 | O 40 | −0.0094 0.0177 0.0000 | 2.51 | 12.795 | 12 |
| 121 | O 43 | 0.0200 0.0000 −0.0001 | 3.37 | 17.382 | 12 |
| 122 | O 43 | −0.0031 −0.0017 0.0197 | 2.16 | 10.571 | 12 |
| 123 | O 43 | −0.0094 0.0177 0.0000 | 2.23 | 10.585 | 12 |
| 124 | O 46 | 0.0200 0.0000 −0.0001 | 4.21 | 20.486 | 12 |
| 125 | O 46 | −0.0031 −0.0017 0.0197 | 7.10 | 35.513 | 11 |
| 126 | O 46 | −0.0094 0.0177 0.0000 | 5.69 | 28.306 | 12 |
| 127 | O 49 | 0.0200 0.0000 −0.0001 | 1.44 | 9.002 | 12 |
| 128 | O 49 | −0.0031 −0.0017 0.0197 | 4.46 | 23.689 | 12 |
| 129 | O 49 | −0.0094 0.0177 0.0000 | 5.74 | 27.366 | 12 |
| 130 | O 52 | 0.0200 0.0000 −0.0001 | 3.94 | 19.526 | 12 |
| 131 | O 52 | −0.0031 −0.0017 0.0197 | 1.81 | 9.856 | 12 |
| 132 | O 52 | −0.0094 0.0177 0.0000 | 2.53 | 13.062 | 12 |
| 133 | O 55 | 0.0200 0.0000 −0.0001 | 1.62 | 9.383 | 12 |
| 134 | O 55 | −0.0031 −0.0017 0.0197 | 5.98 | 29.341 | 12 |
| 135 | O 55 | −0.0094 0.0177 0.0000 | 6.30 | 30.338 | 12 |
| 136 | O 58 | 0.0200 0.0000 −0.0001 | 2.37 | 12.102 | 12 |
| 137 | O 58 | −0.0031 −0.0017 0.0197 | 6.87 | 33.494 | 12 |
| 138 | O 58 | −0.0094 0.0177 0.0000 | 2.94 | 15.158 | 11 |
| 139 | Ag 61 | 0.0200 0.0000 −0.0001 | 0.32 | 1.222 | 12 |
| 140 | Ag 61 | −0.0031 −0.0017 0.0197 | 0.82 | 3.407 | 12 |
| 141 | Ag 61 | −0.0094 0.0177 0.0000 | 0.56 | 3.453 | 12 |
| 142 | Ag 64 | 0.0200 0.0000 −0.0001 | 0.32 | 1.464 | 12 |
| 143 | Ag 64 | −0.0031 −0.0017 0.0197 | 0.87 | 5.477 | 12 |
| 144 | Ag 64 | −0.0094 0.0177 0.0000 | 0.49 | 3.003 | 12 |
| 145 | Ag 67 | 0.0200 0.0000 −0.0001 | 0.19 | 1.771 | 11 |
| 146 | Ag 67 | −0.0031 −0.0017 0.0197 | 0.33 | 2.295 | 12 |
| 147 | Ag 67 | −0.0094 0.0177 0.0000 | 1.17 | 5.839 | 11 |
| 148 | In 70 | 0.0200 0.0000 −0.0001 | 4.05 | 20.241 | 12 |
| 149 | In 70 | −0.0031 −0.0017 0.0197 | 1.12 | 5.111 | 12 |
| 150 | In 70 | −0.0094 0.0177 0.0000 | 4.82 | 23.800 | 11 |
| 151 | In 73 | 0.0200 0.0000 −0.0001 | 3.71 | 18.969 | 12 |
| 152 | In 73 | −0.0031 −0.0017 0.0197 | 1.13 | 6.133 | 12 |
| 153 | In 73 | −0.0094 0.0177 0.0000 | 4.72 | 24.119 | 12 |
| 154 | In 76 | 0.0200 0.0000 −0.0001 | 4.27 | 21.609 | 12 |
| 155 | In 76 | −0.0031 −0.0017 0.0197 | 1.86 | 9.150 | 12 |
| 156 | In 76 | −0.0094 0.0177 0.0000 | 3.04 | 15.275 | 12 |

## The run that the report quotes

```
DAV:   6    -0.809361735684E+03   -0.31360E-03   -0.48529E-03 12056   0.551E-01    0.240E-01
DAV:   7    -0.809361859183E+03   -0.12350E-03   -0.17727E-03 12544   0.260E-01    0.112E-01
DAV:   8    -0.809361880531E+03   -0.21349E-04   -0.56017E-04 12544   0.130E-01    0.269E-02
DAV:   9    -0.809361896932E+03   -0.16401E-04   -0.18896E-04 10680   0.859E-02    0.187E-02
DAV:  10    -0.809361899718E+03   -0.27863E-05   -0.68788E-05  9024   0.508E-02    0.539E-03
DAV:  11    -0.809361902361E+03   -0.26427E-05   -0.22631E-05  6848   0.336E-02    0.426E-03
DAV:  12    -0.809361903392E+03   -0.10308E-05   -0.69938E-06  5576   0.242E-02
   1 F= -.80936190E+03 E0= -.80936190E+03  d E =-.121270E-17
```

```
  FREE ENERGIE OF THE ION-ELECTRON SYSTEM (eV)
  ---------------------------------------------------
  free  energy   TOTEN  =      -809.36190339 eV

  energy  without entropy=     -809.36190339  energy(sigma->0) =     -809.36190339
 POSITION                                       TOTAL-FORCE (eV/Angst)
 -----------------------------------------------------------------------------------
     -3.41124     -0.92346     -7.74662         0.522478     -1.374694     -0.111112
     -0.01765     -0.93848     -7.75986        -0.008054     -0.033464      0.006499
     -6.78601     -0.94373     -7.73340        -0.002609     -0.030851      0.002339
     -0.84426     -4.82128    -10.10042         0.005739      0.011515      0.013110
      2.53992     -4.81866    -10.11365         0.010385      0.005488      0.005003
     -4.22843     -4.82391    -10.08719         0.002233      0.011749      0.013073
     -5.82445     -0.63778     -1.46433         0.003764      0.003166     -0.015570
     -2.44027     -0.63515     -1.47756        -0.001983      0.005112     -0.002572
     -9.20863     -0.64040     -1.45110        -0.002206      0.004694     -0.004305
     -3.55306     -6.21964     -6.31263         0.008791      0.001315      0.009380
     -0.16888     -6.21701     -6.32586         0.004001      0.013329      0.018810
      3.21530     -6.21438     -6.33909         0.010429      0.016957      0.006553
     -5.25838     -5.82651     -0.92708        -0.013184      0.006478      0.006519
     -1.87420     -5.82388     -0.94030        -0.013348      0.007157      0.006846
      1.50998     -5.82125     -0.95353        -0.017056      0.008554      0.012401
     -2.21864     -6.77968     -3.60888        -0.000370     -0.005954      0.000661
      1.16554     -6.77706     -3.62211        -0.002626     -0.003627     -0.000421
     -5.60282     -6.78231     -3.59565        -0.004197     -0.005229     -0.000028
     -2.93685     -5.96172     -7.36018         0.005281     -0.007056     -0.034986
      0.44733     -5.95910     -7.37340         0.007058     -0.010115     -0.040339
      3.83151     -5.95647     -7.38663         0.001299     -0.010352     -0.033742
     -3.76405     -0.06008     -4.20841        -0.001191      0.019161     -0.000147
     -0.37987     -0.05745     -4.22164        -0.000976      0.010874      0.000255
     -7.14823     -0.06270     -4.19518        -0.000565      0.010041      0.000015
     -3.65627      0.28068     -7.74444        -0.209690      0.721593      0.023798
     -0.27209      0.28331     -7.75767        -0.003206      0.018906     -0.001912
     -7.04045      0.27805     -7.73121         0.004951      0.020399      0.000998
     -3.89423     -7.39248     -6.06588        -0.038884     -0.007257     -0.004281
     -0.51006     -7.38985     -6.07911        -0.037026     -0.011964     -0.007889
      2.87412     -7.38722     -6.09234        -0.046126     -0.015707     -0.007650
     -4.29895     -3.65380     -9.54989        -0.007509     -0.025571      0.002156
     -0.91478     -3.65118     -9.56312        -0.000281     -0.023720      0.002402
      2.46940     -3.64855     -9.57635        -0.005130     -0.020660      0.006190
     -1.40527     -5.76053     -9.50473         0.008428      0.002911     -0.021641
      1.97890     -5.75791     -9.51796         0.006581      0.000030     -0.017736
     -4.78945     -5.76316     -9.49150         0.007607      0.000565     -0.021365
     -4.02320     -8.69935     -1.63596        -0.008477     -0.002543      0.001689
     -0.63902     -8.69673     -1.64919        -0.007971     -0.001456      0.004383
      2.74516     -8.69410     -1.66242        -0.008383      0.001270     -0.001243
     -6.40013     -1.00885     -0.41604        -0.003162      0.005361      0.017812
     -3.01595     -1.00622     -0.42927         0.002483      0.006488      0.006219
      0.36823     -1.00359     -0.44250         0.001247      0.002851      0.007414
     -3.82425     -3.79809     -2.89916         0.004962     -0.004472     -0.001435
     -0.44007     -3.79547     -2.91238         0.007944     -0.004425     -0.001661
     -7.20843     -3.80072     -2.88593         0.003341     -0.003469     -0.002153
     -2.66534     -1.44343     -8.62162        -0.263163      0.302941      0.184768
      0.71884     -1.44080     -8.63485        -0.004339     -0.004479     -0.006557
     -6.04952     -1.44605     -8.60839        -0.004949     -0.001203     -0.008237
     -3.84013     -5.27026     -5.52136         0.018247     -0.002744      0.019249
     -0.45595     -5.26764     -5.53459         0.021631     -0.011121      0.011684
      2.92823     -5.26501     -5.54782         0.020231     -0.010987      0.014782
     -2.11123     -3.06250     -5.00930         0.001527     -0.000755      0.016133
      1.27294     -3.05987     -5.02253        -0.001012      0.001349      0.008086
     -5.49541     -3.06512     -4.99607        -0.008131     -0.002568      0.014273
     -5.49343     -1.50945     -2.30688         0.006661     -0.005093     -0.000601
     -2.10925     -1.50682     -2.32011         0.012504     -0.010081     -0.006999
      1.27493     -1.50419     -2.33334         0.011960     -0.010403     -0.007095
     -3.88783     -1.68741     -6.84885        -0.039742      0.261828     -0.065666
     -0.50365     -1.68478     -6.86208         0.016143      0.016388     -0.008258
     -7.27201     -1.69003     -6.83562         0.003233      0.012836     -0.009763
     -2.12899     -3.63943     -7.37588        -0.022090      0.043609     -0.017103
      1.25519     -3.63680     -7.38911        -0.005383      0.008404     -0.007185
     -5.51317     -3.64206     -7.36265         0.005354      0.012651     -0.008304
     -4.25857     -3.25494     -0.70445        -0.002055      0.013510      0.029176
     -0.87439     -3.25232     -0.71768        -0.003389      0.005549      0.012498
     -7.64274     -3.25757     -0.69122         0.001398      0.003708      0.012502
     -3.80918     -7.78271     -9.05780         0.006343      0.004210      0.007576
     -0.42500     -7.78009     -9.07103        -0.013086      0.018156     -0.008824
      2.95917     -7.77746     -9.08425         0.039070      0.016934     -0.016120
     -3.80306     -2.06799     -4.36411         0.000160     -0.003557     -0.029157
     -0.41888     -2.06537     -4.37734        -0.005872     -0.006107     -0.008914
     -7.18723     -2.07062     -4.35089         0.003260     -0.007227     -0.005864
     -2.13238     -4.76824     -3.63620         0.000790      0.013473      0.009215
      1.25180     -4.76561     -3.64943         0.003857      0.011599      0.012336
     -5.51656     -4.77087     -3.62297         0.007781      0.011821      0.011399
     -3.90532     -8.06066     -3.86806         0.001497      0.003000     -0.002191
     -0.52114     -8.05803     -3.88129         0.001150      0.000955      0.003538
      2.86304     -8.05540     -3.89452         0.005627      0.000024      0.007284
 -----------------------------------------------------------------------------------
    total drift:                                0.000644      0.007527     -0.003321
```

## Frequencies at the wave vectors that the supercell holds, in THz

(0.333, 0.333, 0.000): 0.71i 0.30 0.75 1.14 1.39 1.52 1.75 1.82 1.92 2.06 2.28 2.43 2.68 2.84 2.93 3.05 3.25 3.42 3.59 3.66 3.84 3.96 4.12 4.19 4.38 4.56 4.63 4.75 4.91 5.06 5.17 5.22 5.30 5.57 5.96 6.23 6.46 6.65 6.86 7.09 7.35 7.44 7.65 7.90 10.02 11.90 13.04 13.58 13.85 15.14 17.32 18.08 18.59 21.05 21.18 21.21 21.35 21.39 21.63 21.89 22.55 22.63 23.79 23.82 23.86 24.02 31.29 32.06 32.25 32.31 38.16 39.57 39.72 40.40 41.23 41.66 42.69 43.65

Further known sources of error: the phonons' missing dipole–dipole term.
